# Searches of neighbouring compositions: Ba3Ta4Ga13

DFT here is VASP in r²SCAN+rVV10. “The potential” is a learned interatomic potential.

BaTaGa4, as DFT relaxed it:
Pnma; a 14.733, b 6.622, c 5.314, α 90.0, β 90.0, γ 90.0
Ba 4c 0.913 0.750 0.518
Ta 4c 0.863 0.250 0.873
Ga 4a 0.000 0.500 0.000
Ga 4c 0.633 0.750 0.875
Ga 8d 0.731 0.040 0.605
Ba has 17 neighbours at 3.28–4.18 Å; Ta has 12 neighbours at 2.65–4.14 Å; Ga has 4 to 6 neighbours at 2.65–3.47 Å, not counting longer bonds.

The relaxation of BaTaGa4 on the coarser k-mesh, printed by the script:
step   energy/eV  volume/Å³  force/(eV/Å)  pressure/GPa  cycles
   1  -496.16497    523.747        0.1787        -0.787      22
   2  -496.15687    513.341        0.2084         0.685      15
   3  -496.23065    518.707        0.0369         0.148      39
   4  -496.23251     518.84        0.0199        -0.249      21
   5  -496.23382     518.43        0.0115         0.067      28
   6  -496.22357    519.475        0.0459        -0.146      24
   7  -496.23408    518.743        0.0111         0.043      40
   8  -496.32397    518.743        0.1146         0.101      22
   9  -496.28061    529.186        0.1168        -1.339       5
  10  -496.23406    518.743        0.0108         0.048      26
  11  -496.18461    529.186        0.0252        -1.372      34
  12  -496.23384     518.54        0.0125         0.071      15
  13  -496.32048     518.54        0.1177         0.083      27
  14  -496.28062    528.979        0.1204        -1.371      31
  15  -496.37096    519.089        0.0737         0.276      38
  16  -496.37294    521.404          0.02        -0.275       5
  17  -496.37534    520.159        0.0159        -0.883      16
  18  -496.24399     506.45        0.1434         2.242      19
  19   -496.3701    516.808        0.0321         0.169      25
  20  -496.18364    520.159        0.0889        -0.129      27
  21  -496.14465    509.823        0.1065         1.467      13
  22  -496.23041     518.77        0.0489        -0.256      15
  23   -496.2289    516.189        0.0313         0.305      19
  24  -496.23167    517.376        0.0072         0.191      26
  25  -496.23373    518.996        0.0156         0.064      15
  26  -496.22129    521.798        0.0332        -0.309      26
  27  -496.23314    519.538        0.0145        -0.063      14
  28  -496.32617    519.538        0.1113        -0.014      23
  29  -496.27537    509.215        0.1148         1.943      14
  30  -496.37056    518.326         0.065         0.142     103
  31  -496.37418    518.431         0.019         0.191      21

VASP's OSZICAR for BaTaGa4, on the final 6×5×3 k-mesh:
       N       E                     dE             d eps       ncg     rms          rms(c)
DAV:   1    -0.496790138924E+03   -0.49679E+03   -0.12948E+01 10215   0.178E+01    0.797E+01
DAV:   2    -0.496315001036E+03    0.47514E+00   -0.41375E+00 12960   0.110E+01    0.459E+01
DAV:   3    -0.496519303678E+03   -0.20430E+00   -0.11721E+00 11325   0.435E+00    0.118E+01
DAV:   4    -0.496387957987E+03    0.13135E+00   -0.86573E-01 13710   0.330E+00    0.686E+00
DAV:   5    -0.496410787352E+03   -0.22829E-01   -0.22880E-01 13650   0.155E+00    0.557E+00
DAV:   6    -0.496396684815E+03    0.14103E-01   -0.15561E-01 12525   0.167E+00    0.458E+00
DAV:   7    -0.496406260351E+03   -0.95755E-02   -0.67482E-02 12735   0.823E-01    0.124E+01
DAV:   8    -0.496397546595E+03    0.87138E-02   -0.54729E-02 13245   0.136E+00    0.345E+00
DAV:   9    -0.496398276580E+03   -0.72998E-03   -0.11376E-02 14400   0.307E-01    0.357E+00
DAV:  10    -0.496398375001E+03   -0.98421E-04   -0.40367E-03 16215   0.142E-01    0.423E+00
DAV:  11    -0.496398510144E+03   -0.13514E-03   -0.47468E-04  9510   0.455E-02    0.436E+00
DAV:  12    -0.496398425995E+03    0.84149E-04   -0.12128E-04  9675   0.350E-02    0.441E+00
DAV:  13    -0.496396828163E+03    0.15978E-02   -0.12425E-04 12210   0.830E-02    0.338E+00
DAV:  14    -0.496393368306E+03    0.34599E-02   -0.24134E-03 16305   0.122E-01    0.700E-01
DAV:  15    -0.496393359116E+03    0.91903E-05   -0.17093E-04 11010   0.109E-01    0.530E-01
DAV:  16    -0.496393146757E+03    0.21236E-03   -0.31213E-04 11475   0.141E-01    0.366E-01
DAV:  17    -0.496392938747E+03    0.20801E-03   -0.32245E-04 12720   0.129E-01    0.278E-01
DAV:  18    -0.496393151582E+03   -0.21283E-03   -0.70723E-05 10710   0.540E-02    0.690E-02
DAV:  19    -0.496393288213E+03   -0.13663E-03   -0.18369E-05  7140   0.310E-02    0.229E-01
DAV:  20    -0.496393321888E+03   -0.33674E-04   -0.36005E-06  5400   0.254E-02    0.272E-01
DAV:  21    -0.496393350601E+03   -0.28713E-04   -0.11195E-05  6210   0.303E-02    0.339E-01
DAV:  22    -0.496393224787E+03    0.12581E-03   -0.45241E-06  5520   0.186E-02    0.223E-01
DAV:  23    -0.496393090444E+03    0.13434E-03   -0.55304E-06  5580   0.143E-02    0.745E-02
DAV:  24    -0.496393069513E+03    0.20931E-04   -0.20714E-06  5415   0.111E-02    0.493E-02
DAV:  25    -0.496393047900E+03    0.21613E-04   -0.17567E-06  5400   0.844E-03    0.234E-02
DAV:  26    -0.496393031011E+03    0.16889E-04   -0.17211E-06  5400   0.767E-03    0.651E-03
DAV:  27    -0.496393027868E+03    0.31428E-05   -0.15668E-06  5400   0.709E-03
   1 F= -.49639303E+03 E0= -.49637409E+03  d E =-.378846E-01

BaTaGa5, as DFT relaxed it:
P-1; a 8.068, b 8.853, c 9.434, α 70.8, β 65.2, γ 77.0
Ba 2i 0.599 0.820 0.148
Ba 2i 0.188 0.152 0.310
Ta 2i 0.641 0.284 0.339
Ta 2i 0.935 0.267 0.768
Ga 2i 0.349 0.800 0.929
Ga 2i 0.715 0.719 0.456
Ga 2i 0.786 0.267 0.560
Ga 2i 0.372 0.503 0.242
Ga 2i 0.120 0.501 0.743
Ga 1h 0.500 0.500 0.500
Ga 1g 0.000 0.500 0.500
Ga 2i 0.280 0.492 0.002
Ga 2i 0.971 0.286 0.057
Ga 2i 0.852 0.006 0.295
Ga 1f 0.500 0.000 0.500
Ga 1a 0.000 0.000 0.000
Ba has 14 neighbours at 3.21–4.19 Å; Ta has 10 neighbours at 2.60–4.01 Å; Ga has 2 to 8 neighbours at 2.54–3.53 Å, not counting longer bonds.

The relaxation of BaTaGa5 on the coarser k-mesh, printed by the script:
step   energy/eV  volume/Å³  force/(eV/Å)  pressure/GPa  cycles
   1  -540.53961    578.529        0.2358        -1.154       5
   2   -540.5458    567.035        0.2252         0.022      19
   3  -540.62132    572.195        0.0573         0.045      16
   4  -540.62066    574.995        0.0196        -0.183      33

VASP's OSZICAR for BaTaGa5, on the final 5×4×4 k-mesh:
       N       E                     dE             d eps       ncg     rms          rms(c)
DAV:   1    -0.540647917728E+03   -0.54065E+03   -0.80026E-05 19984   0.525E-02    0.754E-02
DAV:   2    -0.540647918957E+03   -0.12286E-05   -0.77458E-06 13612   0.171E-02    0.745E-02
DAV:   3    -0.540647921458E+03   -0.25010E-05   -0.22659E-06 12824   0.124E-02    0.664E-02
DAV:   4    -0.540647939990E+03   -0.18532E-04   -0.52902E-06 12280   0.374E-02    0.632E-03
DAV:   5    -0.540647937869E+03    0.21203E-05   -0.27379E-06 11680   0.254E-02
   1 F= -.54064794E+03 E0= -.54062750E+03  d E =-.408662E-01

BaTa2Ga6, as DFT relaxed it:
P-1; a 5.502, b 7.303, c 9.447, α 69.8, β 88.5, γ 79.3
Ba 2i 0.213 0.156 0.039
Ta 2i 0.467 0.266 0.408
Ta 2i 0.890 0.339 0.590
Ga 2i 0.810 0.987 0.597
Ga 2i 0.258 0.023 0.687
Ga 2i 0.305 0.615 0.154
Ga 2i 0.335 0.657 0.874
Ga 2i 0.614 0.638 0.345
Ga 2i 0.982 0.389 0.288
Ba has 7 neighbours at 3.24–3.79 Å; Ta has 11 or 13 neighbours at 2.62–3.62 Å; Ga has 5 to 10 neighbours at 2.49–3.70 Å.

The relaxation of BaTa2Ga6 on the coarser k-mesh, printed by the script:
step   energy/eV  volume/Å³  force/(eV/Å)  pressure/GPa  cycles
   1  -394.46805    356.649        0.2568        -1.411      41
   2  -394.49467    349.559        0.2646         0.224      15
   3   -394.5275    349.642        0.1966         0.369      19
   4  -394.54025    351.501        0.0951         0.054      28
   5  -394.54896    351.149         0.023         0.139      15
   6  -394.54851     351.69         0.009        -0.182      33
   7  -394.54906    351.284         0.017         0.084      17
   8  -394.54919    351.315        0.0059        -0.215      34
   9  -394.54901    350.837         0.023         0.374      17
  10  -394.54927    351.089        0.0123         -0.15      26
  11  -394.54944    350.996        0.0075        -0.126      24
  12  -394.54943    350.697        0.0205        -0.088      44
  13  -394.54988    350.571        0.0086         0.485      24
  14  -394.54932    350.979        0.0173         -0.18      23
  15  -394.54974    350.757        0.0074        -0.045      36
  16  -394.55213    350.757        0.0996         0.089      34
  17  -394.55107    350.998        0.0638         -0.19      31
  18  -394.55539    350.313        0.0718        -0.184      15
  19  -394.55686    349.893        0.0213        -0.015      27
  20  -394.54648    349.893        0.0769         0.063     100
  21  -394.50686    356.931        0.1191        -1.593      21
  22  -394.54874    350.086          0.04         -0.12      14
  23  -394.54682    349.856        0.0434        -0.187      13
  24  -394.54822    349.124        0.0143         0.445      17
  25  -394.54892     349.82        0.0258         1.502      15
  26  -394.54608    350.297        0.0983         0.044      20
  27  -394.54884    350.115        0.0056         -0.33      32
  28  -394.54864    350.011        0.0078         0.645      17
  29  -394.54886    350.074        0.0043        -0.033       5
  30  -394.55482    350.074        0.0846        -0.044      33
  31  -394.51917    343.114        0.1313         1.512      14
  32  -394.55342    350.111        0.0851        -0.068      15
  33   -394.5566    349.715        0.0334         0.314      13
  34   -394.5556    350.748        0.0316        -0.324      25
  35  -394.55654    350.206        0.0283        -0.096      14
  36  -394.55713    349.802        0.0245        -0.034      21
  37   -394.5573    349.842        0.0062        -0.083      29

VASP's OSZICAR for BaTa2Ga6, on the final 6×5×4 k-mesh:
       N       E                     dE             d eps       ncg     rms          rms(c)
DAV:   1    -0.395618920537E+03   -0.39562E+03   -0.12099E+01 21310   0.211E+01    0.703E+01
DAV:   2    -0.394513867355E+03    0.11051E+01   -0.71597E+00 24280   0.211E+01    0.421E+01
DAV:   3    -0.395129913656E+03   -0.61605E+00   -0.37477E+00 24780   0.226E+01    0.145E+01
DAV:   4    -0.394514976872E+03    0.61494E+00   -0.30634E+00 23930   0.856E+00    0.415E+00
DAV:   5    -0.394538475712E+03   -0.23499E-01   -0.81430E-01 22350   0.462E+00    0.692E+00
DAV:   6    -0.394573559931E+03   -0.35084E-01   -0.18666E-01 23790   0.278E+00    0.111E+01
DAV:   7    -0.394564034487E+03    0.95254E-02   -0.11732E-01 24740   0.403E+00    0.910E+00
DAV:   8    -0.394571628980E+03   -0.75945E-02   -0.60319E-02 25770   0.154E+00    0.855E+00
DAV:   9    -0.394574408051E+03   -0.27791E-02   -0.13545E-02 25300   0.117E+00    0.846E+00
DAV:  10    -0.394575089219E+03   -0.68117E-03   -0.10818E-02 32850   0.287E-01    0.904E+00
DAV:  11    -0.394576123442E+03   -0.10342E-02   -0.29335E-03 24830   0.386E-01    0.863E+00
DAV:  12    -0.394577655482E+03   -0.15320E-02   -0.43788E-03 31130   0.216E-01    0.740E+00
DAV:  13    -0.394577388716E+03    0.26677E-03   -0.67422E-04 22120   0.257E-01    0.719E+00
DAV:  14    -0.394568977300E+03    0.84114E-02   -0.63242E-03 24790   0.124E+00    0.108E+00
DAV:  15    -0.394572295750E+03   -0.33185E-02   -0.26023E-03 24910   0.461E-01    0.321E+00
DAV:  16    -0.394572365224E+03   -0.69474E-04   -0.66711E-04 28530   0.105E-01    0.340E+00
DAV:  17    -0.394572292534E+03    0.72690E-04   -0.14483E-04 20890   0.500E-02    0.346E+00
DAV:  18    -0.394572029167E+03    0.26337E-03   -0.28013E-05 17320   0.328E-02    0.330E+00
DAV:  19    -0.394570863794E+03    0.11654E-02   -0.25496E-04 25080   0.118E-01    0.259E+00
DAV:  20    -0.394570435709E+03    0.42808E-03   -0.31308E-04 25300   0.122E-01    0.198E+00
DAV:  21    -0.394570187360E+03    0.24835E-03   -0.20192E-04 22310   0.149E-01    0.191E+00
DAV:  22    -0.394569280310E+03    0.90705E-03   -0.36621E-03 22270   0.109E+00    0.160E+00
DAV:  23    -0.394569890871E+03   -0.61056E-03   -0.13448E-03 25250   0.225E-01    0.192E+00
DAV:  24    -0.394569877674E+03    0.13198E-04   -0.22753E-04 25760   0.111E-01    0.188E+00
DAV:  25    -0.394569641540E+03    0.23613E-03   -0.93894E-05 23930   0.175E-01    0.160E+00
DAV:  26    -0.394570066470E+03   -0.42493E-03   -0.15394E-04 23760   0.155E-01    0.201E+00
DAV:  27    -0.394568694291E+03    0.13722E-02   -0.63235E-04 26390   0.279E-01    0.557E-01
DAV:  28    -0.394568685786E+03    0.85045E-05   -0.36126E-04 20710   0.235E-01    0.612E-01
DAV:  29    -0.394568766144E+03   -0.80358E-04   -0.82305E-05 26070   0.999E-02    0.691E-01
DAV:  30    -0.394568725937E+03    0.40207E-04   -0.21089E-05 17350   0.743E-02    0.648E-01
DAV:  31    -0.394568554927E+03    0.17101E-03   -0.45370E-05 21670   0.106E-01    0.411E-01
DAV:  32    -0.394568538664E+03    0.16263E-04   -0.23552E-05 16950   0.253E-02    0.389E-01
DAV:  33    -0.394568519911E+03    0.18753E-04   -0.55331E-06 11900   0.344E-02    0.365E-01
DAV:  34    -0.394568325052E+03    0.19486E-03   -0.53487E-05 18640   0.571E-02    0.186E-01
DAV:  35    -0.394568186774E+03    0.13828E-03   -0.49021E-05 22860   0.946E-02    0.384E-01
DAV:  36    -0.394568183933E+03    0.28404E-05   -0.75241E-06 13540   0.302E-02
   1 F= -.39456818E+03 E0= -.39455721E+03  d E =-.219544E-01

Ta5Ga13, as DFT relaxed it:
Cmmm; a 3.753, b 39.976, c 3.742, α 90.0, β 90.0, γ 90.0
Ta 4i 0.000 0.608 0.000
Ta 4j 0.000 0.784 0.500
Ta 2d 0.000 0.000 0.500
Ga 4i 0.000 0.945 0.000
Ga 4i 0.000 0.836 0.000
Ga 4i 0.000 0.728 0.000
Ga 2b 0.500 0.000 0.000
Ga 4j 0.500 0.945 0.500
Ga 4j 0.500 0.835 0.500
Ga 4j 0.500 0.612 0.500
Ta has 12 or 16 neighbours at 2.65–3.75 Å; Ga has 4 or 8 neighbours at 2.56–2.94 Å, not counting longer bonds.

The relaxation of Ta5Ga13 on the coarser k-mesh, printed by the script:
step   energy/eV  volume/Å³  force/(eV/Å)  pressure/GPa  cycles
   1  -400.77189     282.28        0.1368        -0.722       5
   2   -400.7889     280.48        0.0308         0.097      28
   3  -400.78951    280.683        0.0059         0.014       5

VASP's OSZICAR for Ta5Ga13, on the final 9×9×2 k-mesh:
DAV:   3    -0.364892516320E+03   -0.89468E+03   -0.86763E+03 14330   0.406E+02
DAV:   4    -0.453257429710E+03   -0.88365E+02   -0.86131E+02 18230   0.132E+02
DAV:   5    -0.456251664759E+03   -0.29942E+01   -0.29633E+01 20920   0.222E+01
DAV:   6    -0.456426342242E+03   -0.17468E+00   -0.17456E+00 26680   0.355E+00    0.508E+01
DAV:   7    -0.403415687837E+03    0.53011E+02   -0.79818E+00 17800   0.210E+01    0.491E+01
DAV:   8    -0.400517007689E+03    0.28987E+01   -0.66052E+00 21240   0.883E+00    0.425E+01
DAV:   9    -0.409307954127E+03   -0.87909E+01   -0.56558E+01 19070   0.202E+01    0.253E+01
DAV:  10    -0.400665718346E+03    0.86422E+01   -0.37243E+01 19450   0.184E+01    0.119E+01
DAV:  11    -0.402629790830E+03   -0.19641E+01   -0.76580E+00 20630   0.155E+01    0.892E+00
DAV:  12    -0.400662227114E+03    0.19676E+01   -0.57321E+00 19030   0.682E+00    0.596E+00
DAV:  13    -0.400771816318E+03   -0.10959E+00   -0.61154E-01 16950   0.276E+00    0.604E+00
DAV:  14    -0.400775622625E+03   -0.38063E-02   -0.12283E-01 25470   0.866E-01    0.878E+00
DAV:  15    -0.400746080939E+03    0.29542E-01   -0.20286E-01 19060   0.368E+00    0.961E+00
DAV:  16    -0.400746676165E+03   -0.59523E-03   -0.56577E-02 17340   0.134E+00    0.994E+00
DAV:  17    -0.400759051514E+03   -0.12375E-01   -0.94928E-02 17220   0.204E+00    0.979E+00
DAV:  18    -0.400801327925E+03   -0.42276E-01   -0.98060E-02 22560   0.248E+00    0.743E+00
DAV:  19    -0.400801288070E+03    0.39854E-04   -0.29150E-02 21650   0.842E-01    0.834E+00
DAV:  20    -0.400800848503E+03    0.43957E-03   -0.19745E-03 23190   0.211E-01    0.858E+00
DAV:  21    -0.400802426983E+03   -0.15785E-02   -0.82878E-04 19300   0.334E-01    0.861E+00
DAV:  22    -0.400807656270E+03   -0.52293E-02   -0.54669E-03 18140   0.719E-01    0.860E+00
DAV:  23    -0.400806221425E+03    0.14348E-02   -0.39509E-03 22590   0.449E-01    0.829E+00
DAV:  24    -0.400805591099E+03    0.63033E-03   -0.67624E-04 19510   0.138E-01    0.806E+00
DAV:  25    -0.400805998702E+03   -0.40760E-03   -0.99656E-05 19590   0.425E-02    0.800E+00
DAV:  26    -0.400805146879E+03    0.85182E-03   -0.17940E-04 16070   0.982E-02    0.815E+00
DAV:  27    -0.400802037299E+03    0.31096E-02   -0.40550E-04 17530   0.308E-01    0.767E+00
DAV:  28    -0.400792844665E+03    0.91926E-02   -0.35277E-03 17920   0.100E+00    0.612E+00
DAV:  29    -0.400793326274E+03   -0.48161E-03   -0.12862E-03 24230   0.308E-01    0.603E+00
DAV:  30    -0.400793269294E+03    0.56980E-04   -0.29388E-04 19470   0.883E-02    0.594E+00
DAV:  31    -0.400792213781E+03    0.10555E-02   -0.23130E-04 19960   0.259E-01    0.579E+00
DAV:  32    -0.400788573373E+03    0.36404E-02   -0.14296E-03 19980   0.302E-01    0.493E+00
DAV:  33    -0.400786856670E+03    0.17167E-02   -0.64501E-04 20380   0.168E-01    0.461E+00
DAV:  34    -0.400786568214E+03    0.28846E-03   -0.10573E-04 22170   0.483E-02    0.458E+00
DAV:  35    -0.400785304790E+03    0.12634E-02   -0.10289E-04 16550   0.134E-01    0.429E+00
DAV:  36    -0.400784168581E+03    0.11362E-02   -0.17727E-04 17550   0.186E-01    0.403E+00
DAV:  37    -0.400783947088E+03    0.22149E-03   -0.76819E-05 19840   0.105E-01    0.390E+00
DAV:  38    -0.400783787393E+03    0.15970E-03   -0.11673E-04 18280   0.114E-01    0.376E+00
DAV:  39    -0.400780735740E+03    0.30517E-02   -0.10299E-03 17170   0.442E-01    0.302E+00
DAV:  40    -0.400779588619E+03    0.11471E-02   -0.48499E-04 20340   0.170E-01    0.278E+00
DAV:  41    -0.400779559429E+03    0.29190E-04   -0.10336E-04 18250   0.711E-02    0.279E+00
DAV:  42    -0.400777227294E+03    0.23321E-02   -0.76670E-04 17170   0.316E-01    0.236E+00
DAV:  43    -0.400776392340E+03    0.83495E-03   -0.30537E-04 20960   0.148E-01    0.219E+00
DAV:  44    -0.400776169065E+03    0.22327E-03   -0.69073E-05 19190   0.638E-02    0.210E+00
DAV:  45    -0.400775197180E+03    0.97188E-03   -0.22736E-04 16610   0.157E-01    0.190E+00
DAV:  46    -0.400772648540E+03    0.25486E-02   -0.34644E-03 17660   0.636E-01    0.108E+00
DAV:  47    -0.400772607990E+03    0.40550E-04   -0.99128E-04 21270   0.153E-01    0.909E-01
DAV:  48    -0.400772591425E+03    0.16565E-04   -0.11870E-04 19140   0.670E-02    0.899E-01
DAV:  49    -0.400772384984E+03    0.20644E-03   -0.60676E-05 14690   0.631E-02    0.832E-01
DAV:  50    -0.400772106105E+03    0.27888E-03   -0.20254E-04 18120   0.131E-01    0.682E-01
DAV:  51    -0.400771737836E+03    0.36827E-03   -0.40746E-04 17240   0.190E-01    0.484E-01
DAV:  52    -0.400771781268E+03   -0.43432E-04   -0.13163E-04 17220   0.116E-01    0.578E-01
DAV:  53    -0.400771618454E+03    0.16281E-03   -0.86535E-05 17070   0.114E-01    0.485E-01
DAV:  54    -0.400771481563E+03    0.13689E-03   -0.10528E-04 17770   0.132E-01    0.408E-01
DAV:  55    -0.400771346295E+03    0.13527E-03   -0.23990E-04 17520   0.175E-01    0.296E-01
DAV:  56    -0.400771326373E+03    0.19922E-04   -0.80467E-05 20110   0.467E-02    0.281E-01
DAV:  57    -0.400771282176E+03    0.44197E-04   -0.27329E-04 15880   0.119E-01    0.225E-01
DAV:  58    -0.400771271891E+03    0.10285E-04   -0.47487E-05 17210   0.577E-02    0.198E-01
DAV:  59    -0.400771264578E+03    0.73132E-05   -0.35077E-06  9070   0.173E-02    0.171E-01
DAV:  60    -0.400771252377E+03    0.12201E-04   -0.82952E-06 11430   0.303E-02    0.156E-01
DAV:  61    -0.400771253675E+03   -0.12982E-05   -0.40606E-06  8380   0.228E-02
   1 F= -.40077125E+03 E0= -.40075871E+03  d E =-.250954E-01

The lowest states of the two searches for BaTaGa4, in the potential:
group  atoms  Å³/atom  meV/atom
Pnma      24    21.82       0.0
Pnma      24    21.82       0.0
P21       36    22.01       7.0
P21       36    22.01       7.0
Pm        36    21.93       8.2
Pm        36    21.93       8.2
Pna21     24    22.44      14.8
Pnma      24    22.31      15.1
Pnma      24    22.31      15.1
C2221     12    22.40      15.3
C2221     12    22.40      15.3
P21/m     36    21.97      22.9

The lowest of them:
Pnma; a 14.732, b 6.683, c 5.320, α 90.0, β 90.0, γ 90.0
Ba 4c 0.912 0.750 0.516
Ta 4c 0.863 0.250 0.869
Ga 4a 0.000 0.500 0.000
Ga 4c 0.630 0.750 0.871
Ga 8d 0.730 0.039 0.602
Ba has 17 neighbours at 3.27–4.23 Å; Ta has 12 neighbours at 2.65–4.13 Å; Ga has 4 to 6 neighbours at 2.65–3.49 Å, not counting longer bonds.

The lowest states of the two searches for BaTaGa3, in the potential:
group   atoms  Å³/atom  meV/atom
P-1        10    21.73       0.0
P-1        10    21.73       0.0
Pmma       10    22.54       6.3
Pmma       10    22.54       6.3
Cmcm       20    22.60       7.7
Cmcm       20    22.60       7.7
Amm2       30    22.50       9.0
Pm         30    23.38      15.3
P1         60    22.97      18.0
P4/nmm     10    22.63      23.0
Cmce       20    23.24      28.1
P1         30    22.78      37.8

The lowest of them:
P-1; a 5.626, b 5.670, c 7.123, α 101.7, β 101.6, γ 91.8
Ba 2i 0.712 0.958 0.842
Ta 2i 0.841 0.567 0.333
Ga 1c 0.000 0.500 0.000
Ga 2i 0.642 0.401 0.618
Ga 2i 0.155 0.924 0.622
Ga 1e 0.500 0.500 0.000
Ba has 8 neighbours at 3.19–3.58 Å; Ta has 9 neighbours at 2.66–2.92 Å; Ga has 6 to 9 neighbours at 2.51–3.71 Å.

The lowest states of the two searches for BaTa2Ga6, in the potential:
group   atoms  Å³/atom  meV/atom
P-1        18    19.81       0.0
P2/m       27    20.68       5.1
Fmmm        9    20.68       8.0
Fmmm        9    20.68       8.0
C2         27    20.69       8.6
I4/mmm      9    19.41      13.9
Pmmn       18    20.65      21.0
C2/c       18    20.26      21.3
Cmmm        9    20.72      21.5
P-1        18    19.72      25.3
Fddd       18    21.52      30.0
P1         18    20.32      30.1

The lowest of them:
P-1; a 5.511, b 7.402, c 9.540, α 68.9, β 87.1, γ 79.3
Ba 2i 0.212 0.159 0.035
Ta 2i 0.457 0.263 0.402
Ta 2i 0.898 0.339 0.597
Ga 2i 0.794 0.003 0.601
Ga 2i 0.257 0.023 0.686
Ga 2i 0.301 0.614 0.154
Ga 2i 0.335 0.656 0.876
Ga 2i 0.609 0.630 0.355
Ga 2i 0.974 0.374 0.298
Ba has 8 neighbours at 3.24–3.85 Å; Ta has 11 or 14 neighbours at 2.62–3.62 Å; Ga has 4 to 10 neighbours at 2.52–3.77 Å, not counting longer bonds.

The lowest states of the two searches for BaTa2Ga5, in the potential:
group   atoms  Å³/atom  meV/atom
P-1        16    19.92       0.0
I4/mmm     16    19.55       6.2
P-1        16    19.89      10.4
P4/mmm     16    20.55      17.0
Cmmm       16    20.54      17.2
Cmmm       16    20.54      17.2
P4/nmm     16    20.75      17.2
Cmcm       16    20.77      18.5
I4/mmm     16    20.77      20.7
P1         32    20.60      24.4
Pm         32    20.64      24.7
Pm         32    20.64      24.7

The lowest of them:
P-1; a 5.668, b 7.121, c 8.189, α 82.1, β 81.5, γ 78.9
Ba 2i 0.203 0.664 0.466
Ta 2i 0.415 0.120 0.205
Ta 2i 0.756 0.778 0.124
Ga 2i 0.663 0.869 0.447
Ga 2i 0.264 0.824 0.076
Ga 2i 0.409 0.553 0.827
Ga 2i 0.902 0.544 0.856
Ga 2i 0.939 0.087 0.208
Ba has 8 neighbours at 3.14–3.78 Å; Ta has 9 or 11 neighbours at 2.66–3.92 Å; Ga has 4 to 8 neighbours at 2.52–3.74 Å, not counting longer bonds.

The lowest states of the two searches for Ba2Ta2Ga7, in the potential:
group  atoms  Å³/atom  meV/atom
P21/m     22    22.07       0.0
Cmcm      22    22.17       5.2
P21/m     22    22.11       7.5
Cm        22    23.51       8.1
Cm        22    22.63      11.4
C2        11    22.01      11.5
Pmc21     22    22.11      11.8
P-1       22    22.09      13.2
Ama2      22    23.75      13.2
C2/m      11    23.56      18.2
P1        22    22.80      22.6
Cm        11    23.54      24.9

The lowest of them:
P21/m; a 8.062, b 6.050, c 10.133, α 90.0, β 100.7, γ 90.0
Ba 2e 0.574 0.750 0.369
Ba 2e 0.900 0.250 0.629
Ta 2e 0.500 0.250 0.034
Ta 2e 0.016 0.250 0.034
Ga 2e 0.982 0.250 0.301
Ga 4f 0.723 0.047 0.885
Ga 4f 0.782 0.966 0.136
Ga 2e 0.346 0.750 0.697
Ga 2e 0.315 0.250 0.294
Ba has 14 or 15 neighbours at 3.19–4.52 Å; Ta has 12 neighbours at 2.77–4.04 Å; Ga has 8 to 11 neighbours at 2.45–3.67 Å.

The lowest states of the two searches for BaTaGa5, in the potential:
group  atoms  Å³/atom  meV/atom
P-1       28    20.66       0.0
P-1       28    20.57       9.0
P-1       14    20.73      20.5
P-1       28    20.77      27.5
P1        28    20.74      28.8
Ima2      14    21.74      30.7
Pnma      28    21.77      31.4
Pnma      28    21.77      31.4
P1        28    21.61      31.7
C2/m      14    20.82      33.6
P21/m     28    21.50      34.1
P1        28    21.14      35.6

The lowest of them:
P-1; a 8.037, b 8.854, c 9.506, α 70.8, β 65.6, γ 77.0
Ba 2i 0.600 0.826 0.151
Ba 2i 0.186 0.154 0.312
Ta 2i 0.640 0.285 0.337
Ta 2i 0.933 0.267 0.768
Ga 2i 0.362 0.789 0.933
Ga 2i 0.715 0.719 0.455
Ga 2i 0.785 0.261 0.561
Ga 2i 0.372 0.505 0.240
Ga 2i 0.120 0.501 0.743
Ga 1h 0.500 0.500 0.500
Ga 1g 0.000 0.500 0.500
Ga 2i 0.279 0.482 0.001
Ga 2i 0.970 0.286 0.056
Ga 2i 0.855 0.008 0.295
Ga 1f 0.500 0.000 0.500
Ga 1a 0.000 0.000 0.000
Ba has 14 or 16 neighbours at 3.19–4.21 Å; Ta has 10 neighbours at 2.61–3.99 Å; Ga has 2 to 8 neighbours at 2.57–3.74 Å, not counting longer bonds.
